# Local structure and the atoms' vibrations: Rb2Sr2AsN, polymorph S2

The nominal charges in Rb2Sr2AsN are Rb +1, Sr +2, As -3 and N -3.

Local structure and the atoms' vibrations of polymorph S2: near contacts, from the learned potential's harmonic phonons
| Pair | Contacts in the primitive cell | Mean length (Å) | Static variance (Å²) | Thermal σ² at 20 K (Å²) | At 300 K | Range of lengths (Å) | Range of σ² at 300 K |
| --- | --- | --- | --- | --- | --- | --- | --- |
| Rb–N from 3.21 Å | 2 | 3.212 | 0.0000 | 0.0071 | 0.0285 | 3.212 to 3.212 | 0.0285 to 0.0285 |
| Rb–N from 3.44 Å | 6 | 3.478 | 0.0007 | 0.0085 | 0.0432 | 3.444 to 3.509 | 0.0421 to 0.0445 |
| Sr–N | 40 | 2.561 | 0.0066 | 0.0047 | 0.0091 | 2.459 to 2.663 | 0.0063 to 0.0125 |
| Rb–As from 3.46 Å | 46 | 3.603 | 0.0119 | 0.0053 | 0.0310 | 3.455 to 3.745 | 0.0206 to 0.0413 |
| Rb–As from 4.06 Å | 2 | 4.061 | 0.0000 | 0.0095 | 0.0834 | 4.061 to 4.061 | 0.0834 to 0.0834 |
| Sr–As | 24 | 3.244 | 0.0018 | 0.0033 | 0.0128 | 3.203 to 3.328 | 0.0112 to 0.0163 |
| Rb–Rb | 48 | 4.291 | 0.1569 | 0.0067 | 0.0490 | 3.578 to 4.806 | 0.0273 to 0.0829 |
| Rb–Sr | 56 | 3.926 | 0.0492 | 0.0049 | 0.0299 | 3.585 to 4.329 | 0.0181 to 0.0436 |

The atoms' vibrations in S2, where β is the reduced partition function ratio for a nominal isotope one unit heavier than the element's mean mass
| Element | Kinetic energy at 300 K (meV) | Mean force constant (N/m) | 1000 ln β per mass unit at 300 K | At 600 K |
| --- | --- | --- | --- | --- |
| N | 47.17 | 98 | 21.63 | 5.62 |
| As | 39.63 | 51 | 0.44 | 0.11 |
| Rb | 39.12 | 23 | 0.15 | 0.04 |
| Sr | 40.20 | 100 | 0.62 | 0.16 |

Limits and warnings
The motion is harmonic, so the peaks are symmetric. These values have no error bar of their own.
For Rb in S2 42% of the rms force isn't harmonic at 600 K, so that element's motion is rough from there.
No separate long-range electric term is added to the phonons, so the splitting of longitudinal from transverse optical modes is missing at Γ and rough near it.

Wall time and hardware
The phonons, the pair distributions and the neutron spectra together, in the learned potential, for S2 (48 atoms in the cell): 48 s on one H100 and 20 CPU cores, both shared with up to five other calculations.
